# A pull to the peak of the stress for S6: Sc5Sb2H21

Its self-consistent runs, the preliminary ones and those for corrections included. Energies and band edges depend on the cutoff and k-points, and different programs and functionals share no zero
| Program | Functional | Cutoff (eV) | Cell | Å³/atom | k-points | Energy (eV) | Pressure (GPa) | Largest force (eV/Å) |
| --- | --- | --- | --- | --- | --- | --- | --- | --- |
| Our DFT code | r2scan+rvv10 | 500 | Sc10Sb4H42 | 10.767 | 38 | −48076.18694 | −0.000 | 0.0011 |
| Our DFT code | r2scan+rvv10 | 500 | Sc10Sb4H42 | 10.765 | 79 | −48076.17420 | 0.000 | 0.0030 |
| Our DFT code | r2scan+rvv10 | 500 | Sc10Sb4H42 | 10.811 | 64 | −48076.12787 | −0.040 | 0.0002 |
| Our DFT code | r2scan+rvv10 | 500 | Sc10Sb4H42 | 10.920 | 64 | −48076.12263 | −0.424 | 0.0002 |
| Our DFT code | r2scan+rvv10 | 500 | Sc10Sb4H42 | 10.920 | 64 | −48076.12012 | −0.378 | 0.0005 |
| Our DFT code | r2scan+rvv10 | 500 | Sc10Sb4H42 | 10.811 | 64 | −48076.12567 | −0.122 | 0.0008 |
| Our DFT code | r2scan+rvv10 | 500 | Sc10Sb4H42 | 10.811 | 64 | −48076.12597 | 0.016 | 0.0003 |
| Our DFT code | r2scan+rvv10 | 500 | Sc10Sb4H42 | 10.811 | 64 | −48076.12018 | −0.101 | 0.0002 |
| Our DFT code | r2scan+rvv10 | 500 | Sc10Sb4H42 | 10.849 | 64 | −48076.13139 | −0.157 | 0.0008 |
| Our DFT code | r2scan+rvv10 | 500 | Sc10Sb4H42 | 11.097 | 64 | −48076.00131 | −0.739 | 0.0005 |
| Our DFT code | r2scan+rvv10 | 500 | Sc10Sb4H42 | 11.053 | 64 | −48076.00696 | −0.576 | 0.0014 |
| Our DFT code | r2scan+rvv10 | 500 | Sc10Sb4H42 | 11.051 | 64 | −48076.00695 | −0.568 | 0.0005 |
| Our DFT code | r2scan+rvv10 | 500 | Sc10Sb4H42 | 11.309 | 64 | −48075.67421 | −0.851 | 0.0007 |
| Our DFT code | r2scan+rvv10 | 500 | Sc10Sb4H42 | 11.326 | 64 | −48075.67518 | −0.884 | 0.0021 |
| Our DFT code | r2scan+rvv10 | 500 | Sc10Sb4H42 | 11.588 | 64 | −48075.23275 | −1.178 | 0.0002 |
| Our DFT code | r2scan+rvv10 | 500 | Sc10Sb4H42 | 11.589 | 64 | −48075.23274 | −1.177 | 0.0005 |
| Our DFT code | r2scan+rvv10 | 500 | Sc10Sb4H42 | 11.839 | 64 | −48075.03212 | −0.499 | 0.0007 |
| Our DFT code | r2scan+rvv10 | 500 | Sc10Sb4H42 | 11.924 | 64 | −48075.13577 | −0.862 | 0.0117 |
| Our DFT code | r2scan+rvv10 | 500 | Sc10Sb4H42 | 11.907 | 64 | −48075.24704 | −0.941 | 0.0007 |
| Our DFT code | r2scan+rvv10 | 500 | Sc10Sb4H42 | 11.809 | 64 | −48075.32650 | −0.820 | 0.0007 |
| Our DFT code | r2scan+rvv10 | 500 | Sc10Sb4H42 | 11.727 | 64 | −48075.33699 | −0.619 | 0.0028 |
| Our DFT code | r2scan+rvv10 | 500 | Sc10Sb4H42 | 11.675 | 64 | −48075.45742 | −0.509 | 0.0016 |
| Our DFT code | r2scan+rvv10 | 500 | Sc10Sb4H42 | 11.480 | 64 | −48075.43647 | −0.050 | 0.0014 |
| Our DFT code | r2scan+rvv10 | 500 | Sc10Sb4H42 | 11.646 | 64 | −48075.46524 | −0.463 | 0.0017 |
| Our DFT code | r2scan+rvv10 | 500 | Sc10Sb4H42 | 11.655 | 64 | −48075.46545 | −0.480 | 0.0014 |
| Our DFT code | r2scan+rvv10 | 500 | Sc10Sb4H42 | 11.459 | 64 | −48075.47195 | −1.044 | 0.0003 |
| Our DFT code | r2scan+rvv10 | 500 | Sc10Sb4H42 | 11.450 | 64 | −48075.47208 | −1.024 | 0.0015 |
| Our DFT code | r2scan+rvv10 | 500 | Sc10Sb4H42 | 11.715 | 64 | −48075.12474 | −0.352 | 0.0004 |
| Our DFT code | r2scan+rvv10 | 500 | Sc10Sb4H42 | 11.801 | 64 | −48075.40647 | −0.735 | 0.0032 |
| Our DFT code | r2scan+rvv10 | 500 | Sc10Sb4H42 | 11.739 | 64 | −48075.48702 | −0.767 | 0.0034 |
| Our DFT code | r2scan+rvv10 | 500 | Sc10Sb4H42 | 11.620 | 64 | −48075.53634 | −0.523 | 0.0051 |
| Our DFT code | r2scan+rvv10 | 500 | Sc10Sb4H42 | 11.582 | 64 | −48075.55057 | −0.459 | 0.0013 |
| Our DFT code | r2scan+rvv10 | 500 | Sc10Sb4H42 | 11.514 | 64 | −48075.55691 | −0.320 | 0.0035 |
| Our DFT code | r2scan+rvv10 | 500 | Sc10Sb4H42 | 11.531 | 64 | −48075.55705 | −0.367 | 0.0025 |
| Our DFT code | r2scan+rvv10 | 500 | Sc10Sb4H42 | 11.520 | 64 | −48075.35671 | −1.108 | 0.0016 |
| Our DFT code | r2scan+rvv10 | 500 | Sc10Sb4H42 | 11.656 | 64 | −48075.10987 | −1.155 | 0.0011 |
| Our DFT code | r2scan+rvv10 | 500 | Sc10Sb4H42 | 11.669 | 64 | −48075.11130 | −1.152 | 0.0026 |
